# Phonons of TeBr4 in DFT: KEr3Te3Br18Cl4

Calculated with VASP (r²SCAN+rVV10) and phonopy.

## The displacements

| Run | Atom | Displacement (Å) | Energy above the undisplaced cell (meV) | Restoring force over displacement (eV/Å²) | Electronic steps |
| --- | --- | --- | --- | --- | --- |
| 1 | Br 1 | 0.0000 0.0000 −0.0200 | 0.41 | 1.142 | 18 |
| 2 | Br 1 | 0.0127 −0.0127 −0.0088 | 0.62 | 1.321 | 17 |
| 3 | Br 1 | −0.0127 −0.0127 0.0088 | 2.17 | 8.023 | 18 |
| 4 | Br 2 | 0.0127 −0.0127 −0.0088 | 0.07 | 3.465 | 17 |
| 5 | Br 2 | 0.0000 0.0000 −0.0200 | 1.17 | 10.148 | 18 |
| 6 | Br 7 | 0.0127 −0.0127 −0.0088 | 0.68 | 2.614 | 17 |
| 7 | Br 7 | 0.0000 0.0000 −0.0200 | 0.69 | 2.576 | 17 |
| 8 | Te 33 | 0.0127 −0.0127 −0.0088 | 1.60 | 11.201 | 17 |
| 9 | Te 33 | 0.0000 0.0000 −0.0200 | 2.00 | 11.596 | 18 |
| 10 | Br 1 | 0.0000 0.0000 0.0200 | 0.05 | 1.145 | 17 |
| 11 | Br 1 | −0.0127 0.0127 0.0088 | −0.09 | 1.307 | 17 |
| 12 | Br 1 | 0.0127 0.0127 −0.0088 | 0.93 | 7.514 | 17 |
| 13 | Br 2 | −0.0127 0.0127 0.0088 | 1.31 | 3.429 | 17 |
| 14 | Br 2 | 0.0000 0.0000 0.0200 | 2.73 | 9.404 | 17 |
| 15 | Br 7 | −0.0127 0.0127 0.0088 | 0.35 | 2.525 | 17 |
| 16 | Br 7 | 0.0000 0.0000 0.0200 | 0.36 | 2.684 | 17 |
| 17 | Te 33 | −0.0127 0.0127 0.0088 | 2.96 | 11.575 | 17 |
| 18 | Te 33 | 0.0000 0.0000 0.0200 | 2.51 | 10.980 | 19 |

## The run that the report quotes

```
DAV:  12    -0.636852282201E+03    0.21266E-02   -0.68942E-03   360   0.180E-01    0.469E+00
DAV:  13    -0.636851930294E+03    0.35191E-03   -0.17856E-03   440   0.780E-02    0.307E+00
DAV:  14    -0.636851421070E+03    0.50922E-03   -0.14491E-03   352   0.102E-01    0.946E-01
DAV:  15    -0.636851422838E+03   -0.17680E-05   -0.89140E-04   376   0.571E-02    0.168E-01
DAV:  16    -0.636851435417E+03   -0.12579E-04   -0.58387E-05   440   0.144E-02    0.353E-02
DAV:  17    -0.636851436746E+03   -0.13292E-05   -0.45368E-06   288   0.456E-03    0.131E-02
DAV:  18    -0.636851437123E+03   -0.37701E-06   -0.47534E-07   208   0.174E-03
   1 F= -.63685144E+03 E0= -.63685144E+03  d E =-.231157E-12
```

```
  FREE ENERGIE OF THE ION-ELECTRON SYSTEM (eV)
  ---------------------------------------------------
  free  energy   TOTEN  =      -636.85143712 eV

  energy  without entropy=     -636.85143712  energy(sigma->0) =     -636.85143712
 POSITION                                       TOTAL-FORCE (eV/Angst)
 -----------------------------------------------------------------------------------
     -3.95745     -5.94566      1.52824         0.017135      0.038071      0.010351
     -0.00000     -9.78863     -9.50753         0.002684     -0.022099     -0.036024
      3.88998     -9.74919     -4.25230         0.016272     -0.037661     -0.009328
     -5.90622     -7.84742     -6.78346         0.020829      0.000000     -0.038675
     -1.90177     -3.95745     -1.19583        -0.037936      0.017155      0.009485
     -1.90177    -11.80487     -6.97636        -0.041211      0.016786     -0.008504
     -0.00000     -5.79016     -4.15953         0.004492      0.008730      0.000086
      1.94120     -7.84742     -6.83684         0.018629      0.000000      0.035830
     -0.00000     -1.94120     -9.56090        -0.000127     -0.020573      0.042057
      1.90177     -3.95745    -12.09208         0.042026      0.020544      0.008865
      5.90622     -7.84742     -6.78347        -0.019940      0.000000     -0.041182
      1.90177    -11.80487     -6.97636         0.038373      0.014779     -0.009526
      2.05726     -7.84742    -12.18484         0.007737      0.000000     -0.010212
      0.00000    -13.63758     -4.01265         0.001155      0.006004     -0.008224
      3.95745     -9.74919     -9.36801        -0.015405     -0.037279      0.008368
      3.88998     -5.94566     -4.25230         0.016272      0.037661     -0.009328
     -1.94120     -7.84742     -6.83685        -0.012007      0.000000     -0.124907
     -3.88998     -5.94566     -4.25230        -0.015321      0.037226     -0.024781
     -3.88998     -9.74919     -4.25230        -0.015321     -0.037226     -0.024781
      1.90177    -11.73740    -12.09208         0.042026     -0.020544      0.008865
      1.90177     -3.88998     -6.97636         0.038373     -0.014779     -0.009526
      5.79016     -7.84742    -12.33172        -0.006265      0.000000      0.008025
     -0.00000     -9.90469     -4.15953         0.004492     -0.008730      0.000086
     -1.90177     -3.88998     -6.97636        -0.041211     -0.016786     -0.008504
     -2.05726     -7.84742     -1.28859         0.015613      0.000000     -0.025338
     -1.90177    -11.73740     -1.19583        -0.037936     -0.017155      0.009485
     -5.79016     -7.84742     -1.43547         0.005040      0.000000      0.009278
      3.95745     -5.94566     -9.36801        -0.015405      0.037279      0.008368
     -0.00000     -2.05726     -4.01265         0.001155     -0.006004     -0.008224
     -0.00000     -5.90622     -9.50753         0.002684      0.022099     -0.036024
     -3.95745     -9.74919      1.52824         0.017135     -0.038071      0.010351
      0.00000    -13.75365     -9.56090        -0.000127      0.020573      0.042057
     -2.21142     -7.84742     -4.35055         0.027926      0.000000      0.217848
     -0.00000     -5.63600     -1.11757        -0.019712     -0.063387      0.007482
     -0.00000     -2.21142     -7.05461         0.004047      0.045141     -0.014872
      2.21142     -7.84742     -4.33055        -0.044184      0.000000     -0.003943
     -0.00000    -10.05884     -1.11757        -0.019712      0.063387      0.007482
     -5.63600     -7.84742      1.60649        -0.046955     -0.000000      0.007749
      5.63600     -7.84742     -9.28976         0.040633      0.000000      0.014659
      0.00000    -13.48343     -7.05461         0.004047     -0.045141     -0.014872
 -----------------------------------------------------------------------------------
    total drift:                                0.000004     -0.000000     -0.000083
```

Further known sources of error: the mesh of k-points or wave vectors.
